# More states and competing phases in DFT: Rb3SrCaCdCl9

DFT here is VASP in r²SCAN+rVV10.

S1097, as DFT relaxed it:
P1; a 10.570, b 10.673, c 17.517, α 107.7, β 107.2, γ 90.0
Rb 0.996 0.030 0.000
Rb 0.836 0.850 0.664
Rb 0.018 0.473 0.983
Rb 0.481 0.016 0.983
Rb 0.635 0.659 0.324
Rb 0.498 0.474 0.991
Rb 0.715 0.193 0.344
Rb 0.118 0.645 0.313
Rb 0.355 0.336 0.679
Rb 0.173 0.186 0.352
Rb 0.319 0.864 0.670
Rb 0.867 0.320 0.676
Sr 0.504 0.996 0.499
Sr 0.822 0.832 0.166
Sr 0.327 0.831 0.165
Sr 0.668 0.669 0.829
Ca 0.327 0.334 0.169
Ca 0.168 0.672 0.832
Ca 0.502 0.497 0.501
Ca 0.003 0.505 0.505
Cd 0.169 0.167 0.831
Cd 0.672 0.173 0.835
Cd 0.010 0.999 0.500
Cd 0.828 0.327 0.165
Cl 0.063 0.076 0.668
Cl 0.615 0.139 0.675
Cl 0.729 0.222 0.998
Cl 0.260 0.241 0.995
Cl 0.049 0.754 0.502
Cl 0.173 0.413 0.830
Cl 0.385 0.653 0.781
Cl 0.413 0.168 0.823
Cl 0.927 0.172 0.844
Cl 0.950 0.702 0.882
Cl 0.375 0.563 0.146
Cl 0.169 0.924 0.831
Cl 0.666 0.774 0.997
Cl 0.318 0.754 0.993
Cl 0.358 0.849 0.335
Cl 0.976 0.930 0.341
Cl 0.687 0.425 0.865
Cl 0.888 0.095 0.172
Cl 0.062 0.368 0.145
Cl 0.055 0.750 0.129
Cl 0.605 0.897 0.228
Cl 0.585 0.282 0.175
Cl 0.977 0.251 0.509
Cl 0.776 0.566 0.169
Cl 0.377 0.462 0.334
Cl 0.942 0.408 0.332
Cl 0.017 0.593 0.669
Cl 0.631 0.511 0.661
Cl 0.267 0.093 0.174
Cl 0.510 0.764 0.549
Cl 0.762 0.951 0.484
Cl 0.737 0.520 0.471
Cl 0.262 0.472 0.525
Cl 0.261 0.056 0.532
Cl 0.658 0.922 0.807
Cl 0.505 0.230 0.453
Rb has 6 to 9 Cl at 3.19–4.00 Å; Sr has 6 Cl at 2.79–2.90 Å; Ca has 6 Cl at 2.67–2.76 Å; Cd has 6 Cl at 2.57–2.68 Å.

The relaxation of S1097 on the coarser k-mesh, printed by the script:
step   energy/eV  volume/Å³  force/(eV/Å)  pressure/GPa  cycles
   1  -741.91314    1773.75        0.0976         0.347      15
   2  -741.90926   1809.461        0.0989        -0.221       5
   3  -741.93996   1790.475        0.0082         0.044       5

VASP's OSZICAR for S1097, on the final 3×3×2 k-mesh:
       N       E                     dE             d eps       ncg     rms          rms(c)
DAV:   1    -0.742076889450E+03   -0.74208E+03   -0.15388E+01  7275   0.998E+00    0.187E+01
DAV:   2    -0.742046473126E+03    0.30416E-01   -0.25946E+00  9930   0.453E+00    0.192E+01
DAV:   3    -0.741999269359E+03    0.47204E-01   -0.26538E-01 11850   0.134E+00    0.117E+01
DAV:   4    -0.741943372973E+03    0.55896E-01   -0.15693E-01  9975   0.925E-01    0.587E+00
DAV:   5    -0.741947515764E+03   -0.41428E-02   -0.18298E-01  9840   0.854E-01    0.543E+00
DAV:   6    -0.741943530279E+03    0.39855E-02   -0.41784E-02  9495   0.435E-01    0.337E+00
DAV:   7    -0.741942331370E+03    0.11989E-02   -0.77746E-03 10770   0.215E-01    0.165E+00
DAV:   8    -0.741941680132E+03    0.65124E-03   -0.13702E-03 10725   0.116E-01    0.749E-01
DAV:   9    -0.741941498834E+03    0.18130E-03   -0.12280E-03 10545   0.694E-02    0.553E-01
DAV:  10    -0.741941308725E+03    0.19011E-03   -0.14992E-04  9225   0.479E-02    0.379E-01
DAV:  11    -0.741941189572E+03    0.11915E-03   -0.18369E-04  9435   0.390E-02    0.978E-02
DAV:  12    -0.741941160437E+03    0.29134E-04   -0.14065E-04  8700   0.290E-02    0.665E-02
DAV:  13    -0.741941146493E+03    0.13944E-04   -0.26576E-05  5550   0.202E-02
   1 F= -.74194115E+03 E0= -.74194115E+03  d E =-.126048E-15

S981, as DFT relaxed it:
P1; a 9.773, b 12.197, c 15.867, α 100.9, β 96.2, γ 111.0
Rb 0.248 0.657 0.324
Rb 0.537 0.447 0.178
Rb 0.409 0.001 0.675
Rb 0.136 0.224 0.821
Rb 0.586 0.995 0.325
Rb 0.867 0.775 0.177
Rb 0.757 0.345 0.674
Rb 0.466 0.553 0.819
Rb 0.923 0.333 0.326
Rb 0.209 0.115 0.179
Rb 0.082 0.669 0.678
Rb 0.793 0.883 0.823
Sr 0.179 0.009 0.439
Sr 0.622 0.286 0.934
Sr 0.816 0.996 0.565
Sr 0.722 0.043 0.062
Ca 0.273 0.950 0.942
Ca 0.378 0.708 0.056
Ca 0.834 0.669 0.444
Ca 0.058 0.383 0.055
Cd 0.477 0.654 0.555
Cd 0.519 0.343 0.446
Cd 0.950 0.627 0.946
Cd 0.164 0.333 0.556
Cl 0.448 0.749 0.704
Cl 0.100 0.625 0.099
Cl 0.548 0.025 0.893
Cl 0.853 0.880 0.396
Cl 0.019 0.862 0.008
Cl 0.627 0.790 0.988
Cl 0.504 0.849 0.494
Cl 0.127 0.804 0.513
Cl 0.220 0.903 0.279
Cl 0.136 0.947 0.788
Cl 0.520 0.718 0.211
Cl 0.780 0.763 0.605
Cl 0.777 0.100 0.727
Cl 0.425 0.952 0.103
Cl 0.920 0.392 0.896
Cl 0.219 0.243 0.401
Cl 0.362 0.193 0.010
Cl 0.975 0.141 0.984
Cl 0.879 0.202 0.490
Cl 0.495 0.149 0.507
Cl 0.551 0.250 0.297
Cl 0.472 0.281 0.775
Cl 0.873 0.053 0.224
Cl 0.142 0.124 0.607
Cl 0.123 0.420 0.703
Cl 0.782 0.301 0.106
Cl 0.221 0.705 0.898
Cl 0.525 0.552 0.401
Cl 0.708 0.539 0.008
Cl 0.314 0.469 0.992
Cl 0.190 0.528 0.497
Cl 0.805 0.470 0.506
Cl 0.881 0.578 0.291
Cl 0.817 0.615 0.797
Cl 0.192 0.385 0.209
Cl 0.467 0.445 0.598
Rb has 9 Cl at 3.27–3.78 Å; Sr has 6 Cl at 2.76–2.94 Å; Ca has 6 Cl at 2.63–2.80 Å; Cd has 6 Cl at 2.52–2.76 Å.

The relaxation of S981 on the coarser k-mesh, printed by the script:
step   energy/eV  volume/Å³  force/(eV/Å)  pressure/GPa  cycles
   1  -742.14959   1691.298        0.1221         0.443      16
   2  -742.14071   1725.332        0.1156        -0.003      18
   3  -742.18618    1702.99        0.0114          0.07      24

VASP's OSZICAR for S981, on the final 3×2×2 k-mesh:
       N       E                     dE             d eps       ncg     rms          rms(c)
DAV:   1    -0.742621545122E+03   -0.74262E+03   -0.19567E+01  6420   0.112E+01    0.151E+01
DAV:   2    -0.742481600134E+03    0.13994E+00   -0.43392E+00  7335   0.542E+00    0.209E+01
DAV:   3    -0.742469755905E+03    0.11844E-01   -0.34583E-01  8550   0.161E+00    0.182E+01
DAV:   4    -0.742254571631E+03    0.21518E+00   -0.34738E-01  7710   0.146E+00    0.545E+00
DAV:   5    -0.742245455511E+03    0.91161E-02   -0.51947E-01  7725   0.130E+00    0.689E+00
DAV:   6    -0.742247545090E+03   -0.20896E-02   -0.94593E-02  7560   0.764E-01    0.501E+00
DAV:   7    -0.742246683883E+03    0.86121E-03   -0.26532E-02  8325   0.349E-01    0.257E+00
DAV:   8    -0.742246134324E+03    0.54956E-03   -0.80773E-03  8610   0.217E-01    0.188E+00
DAV:   9    -0.742245251842E+03    0.88248E-03   -0.18077E-03  8745   0.117E-01    0.159E+00
DAV:  10    -0.742244490237E+03    0.76161E-03   -0.13195E-03  8670   0.862E-02    0.124E+00
DAV:  11    -0.742244239865E+03    0.25037E-03   -0.83957E-04  7800   0.580E-02    0.105E+00
DAV:  12    -0.742243826667E+03    0.41320E-03   -0.27026E-04  6765   0.756E-02    0.628E-01
DAV:  13    -0.742243763834E+03    0.62833E-04   -0.82506E-04  7230   0.528E-02    0.471E-01
DAV:  14    -0.742243786991E+03   -0.23157E-04   -0.20841E-04  6180   0.296E-02    0.487E-01
DAV:  15    -0.742243786125E+03    0.86624E-06   -0.66060E-06  3735   0.128E-02
   1 F= -.74224379E+03 E0= -.74224379E+03  d E =-.112443E-10

S692, as DFT relaxed it:
P1; a 11.148, b 12.274, c 14.074, α 73.1, β 83.8, γ 68.5
Rb 0.750 0.167 0.740
Rb 0.253 0.159 0.262
Rb 0.753 0.161 0.255
Rb 0.250 0.166 0.746
Rb 0.749 0.839 0.736
Rb 0.247 0.837 0.260
Rb 0.749 0.836 0.257
Rb 0.248 0.840 0.740
Rb 0.750 0.507 0.739
Rb 0.249 0.495 0.258
Rb 0.751 0.496 0.256
Rb 0.246 0.503 0.744
Sr 0.999 0.003 0.998
Sr 0.996 0.666 0.001
Sr 0.496 0.502 0.499
Sr 0.504 0.499 0.999
Ca 0.496 0.166 0.998
Ca 0.499 0.836 0.002
Ca 0.006 0.332 0.500
Ca 0.004 0.332 0.999
Cd 0.000 0.998 0.500
Cd 0.505 0.161 0.499
Cd 0.992 0.672 0.498
Cd 0.498 0.839 0.500
Cl 0.446 0.298 0.134
Cl 0.053 0.428 0.138
Cl 0.541 0.028 0.372
Cl 0.957 0.893 0.372
Cl 0.459 0.288 0.632
Cl 0.042 0.451 0.627
Cl 0.552 0.026 0.867
Cl 0.946 0.898 0.857
Cl 0.259 0.264 0.451
Cl 0.751 0.068 0.546
Cl 0.250 0.273 0.932
Cl 0.740 0.065 0.066
Cl 0.444 0.976 0.132
Cl 0.053 0.111 0.137
Cl 0.539 0.713 0.367
Cl 0.955 0.561 0.369
Cl 0.461 0.971 0.627
Cl 0.042 0.105 0.629
Cl 0.557 0.703 0.865
Cl 0.948 0.556 0.863
Cl 0.249 0.932 0.456
Cl 0.748 0.736 0.545
Cl 0.257 0.935 0.931
Cl 0.740 0.730 0.074
Cl 0.447 0.644 0.139
Cl 0.051 0.770 0.143
Cl 0.543 0.352 0.365
Cl 0.960 0.217 0.372
Cl 0.459 0.650 0.634
Cl 0.038 0.778 0.626
Cl 0.550 0.356 0.860
Cl 0.950 0.239 0.860
Cl 0.233 0.608 0.445
Cl 0.758 0.396 0.553
Cl 0.250 0.610 0.925
Cl 0.761 0.389 0.069
Rb has 8 or 9 Cl at 3.21–3.83 Å; Sr has 6 Cl at 2.81–2.90 Å; Ca has 6 Cl at 2.68–2.78 Å; Cd has 6 Cl at 2.59–2.71 Å.

The relaxation of S692 on the coarser k-mesh, printed by the script:
step   energy/eV  volume/Å³  force/(eV/Å)  pressure/GPa  cycles
   1  -742.07922   1706.019        0.1129         0.427      12
   2  -742.08057   1731.103        0.1086         0.053      16
   3  -742.11065   1723.868        0.0533         0.029      18
   4  -742.11488   1714.157        0.0111          0.09      18

VASP's OSZICAR for S692, on the final 3×2×2 k-mesh:
       N       E                     dE             d eps       ncg     rms          rms(c)
DAV:   1    -0.742089305051E+03   -0.74209E+03   -0.11216E+01  5700   0.891E+00    0.173E+01
DAV:   2    -0.742191511710E+03   -0.10221E+00   -0.13544E+00  8280   0.298E+00    0.320E+01
DAV:   3    -0.742188817602E+03    0.26941E-02   -0.91672E-02  9705   0.773E-01    0.272E+01
DAV:   4    -0.742179140762E+03    0.96768E-02   -0.40435E-01  8025   0.137E+00    0.126E+01
DAV:   5    -0.742181174165E+03   -0.20334E-02   -0.99912E-02  7800   0.674E-01    0.114E+01
DAV:   6    -0.742179490341E+03    0.16838E-02   -0.12631E-02  9270   0.257E-01    0.930E+00
DAV:   7    -0.742178015194E+03    0.14751E-02   -0.36918E-03  8385   0.125E-01    0.567E+00
DAV:   8    -0.742177743666E+03    0.27153E-03   -0.51722E-03  7665   0.104E-01    0.112E+00
DAV:   9    -0.742177721496E+03    0.22171E-04   -0.67902E-04  7740   0.597E-02    0.103E+00
DAV:  10    -0.742177580023E+03    0.14147E-03   -0.35762E-04  6750   0.494E-02    0.115E+00
DAV:  11    -0.742177574333E+03    0.56900E-05   -0.22544E-04  6525   0.268E-02    0.798E-01
DAV:  12    -0.742177555530E+03    0.18802E-04   -0.42356E-05  4710   0.181E-02    0.477E-01
DAV:  13    -0.742177519926E+03    0.35605E-04   -0.50766E-05  5400   0.235E-02    0.278E-01
DAV:  14    -0.742177505900E+03    0.14025E-04   -0.28890E-05  3990   0.191E-02
   1 F= -.74217751E+03 E0= -.74217751E+03  d E =-.845682E-29

S733, as DFT relaxed it:
P1; a 11.144, b 12.275, c 14.077, α 73.1, β 83.9, γ 68.5
Rb 0.996 0.083 0.507
Rb 0.997 0.761 0.989
Rb 0.501 0.410 0.511
Rb 0.502 0.083 0.993
Rb 0.000 0.750 0.503
Rb 0.998 0.415 0.990
Rb 0.496 0.082 0.511
Rb 0.497 0.757 0.993
Rb 0.998 0.413 0.508
Rb 0.001 0.086 0.985
Rb 0.500 0.748 0.509
Rb 0.503 0.416 0.992
Sr 0.749 0.752 0.250
Sr 0.252 0.582 0.752
Sr 0.745 0.416 0.248
Sr 0.253 0.250 0.247
Ca 0.754 0.082 0.250
Ca 0.246 0.915 0.251
Ca 0.743 0.752 0.751
Ca 0.248 0.587 0.249
Cd 0.251 0.245 0.749
Cd 0.748 0.086 0.748
Cd 0.245 0.923 0.748
Cd 0.757 0.413 0.749
Cl 0.499 0.182 0.703
Cl 0.511 0.186 0.179
Cl 0.001 0.318 0.794
Cl 0.000 0.979 0.317
Cl 0.711 0.221 0.875
Cl 0.791 0.277 0.621
Cl 0.696 0.214 0.387
Cl 0.803 0.270 0.112
Cl 0.288 0.029 0.875
Cl 0.208 0.141 0.620
Cl 0.302 0.014 0.386
Cl 0.196 0.137 0.113
Cl 0.490 0.853 0.701
Cl 0.490 0.859 0.182
Cl 0.998 0.986 0.793
Cl 0.006 0.639 0.320
Cl 0.707 0.896 0.879
Cl 0.788 0.951 0.622
Cl 0.700 0.895 0.389
Cl 0.803 0.952 0.113
Cl 0.290 0.708 0.883
Cl 0.206 0.820 0.616
Cl 0.301 0.688 0.384
Cl 0.194 0.814 0.118
Cl 0.516 0.512 0.698
Cl 0.489 0.529 0.175
Cl 0.990 0.651 0.807
Cl 0.999 0.310 0.322
Cl 0.707 0.547 0.879
Cl 0.794 0.610 0.621
Cl 0.695 0.554 0.392
Cl 0.800 0.615 0.105
Cl 0.291 0.343 0.884
Cl 0.209 0.461 0.617
Cl 0.306 0.361 0.383
Cl 0.196 0.489 0.110
Rb has 8 or 9 Cl at 3.21–3.86 Å; Sr has 6 Cl at 2.81–2.89 Å; Ca has 6 Cl at 2.67–2.78 Å; Cd has 6 Cl at 2.59–2.71 Å.

The relaxation of S733 on the coarser k-mesh, printed by the script:
step   energy/eV  volume/Å³  force/(eV/Å)  pressure/GPa  cycles
   1  -742.07445   1705.905        0.1138         0.427      16
   2  -742.07694   1731.395         0.112         0.049       5
   3   -742.1063   1723.798        0.0488         0.025      30
   4  -742.10916   1714.092        0.0128         0.084      17

VASP's OSZICAR for S733, on the final 3×2×2 k-mesh:
       N       E                     dE             d eps       ncg     rms          rms(c)
DAV:   1    -0.742315130620E+03   -0.74232E+03   -0.15260E+01  6045   0.105E+01    0.152E+01
DAV:   2    -0.742303287264E+03    0.11843E-01   -0.30073E+00  7485   0.475E+00    0.199E+01
DAV:   3    -0.742274666180E+03    0.28621E-01   -0.31394E-01  9360   0.144E+00    0.121E+01
DAV:   4    -0.742161074367E+03    0.11359E+00   -0.38246E-01  6525   0.174E+00    0.364E+00
DAV:   5    -0.742184287317E+03   -0.23213E-01   -0.31464E-01  7650   0.991E-01    0.831E+00
DAV:   6    -0.742177482287E+03    0.68050E-02   -0.30382E-02  9060   0.483E-01    0.740E+00
DAV:   7    -0.742175676774E+03    0.18055E-02   -0.31586E-02  7530   0.329E-01    0.155E+00
DAV:   8    -0.742172875492E+03    0.28013E-02   -0.10506E-02  7560   0.253E-01    0.220E+00
DAV:   9    -0.742172677021E+03    0.19847E-03   -0.35242E-03  8235   0.129E-01    0.189E+00
DAV:  10    -0.742172550363E+03    0.12666E-03   -0.79095E-04  8580   0.633E-02    0.202E+00
DAV:  11    -0.742172388892E+03    0.16147E-03   -0.13802E-04  7245   0.374E-02    0.166E+00
DAV:  12    -0.742171657949E+03    0.73094E-03   -0.66430E-04  6645   0.126E-01    0.400E-01
DAV:  13    -0.742171686719E+03   -0.28770E-04   -0.10298E-03  7290   0.441E-02    0.350E-01
DAV:  14    -0.742171693378E+03   -0.66592E-05   -0.97389E-05  6045   0.223E-02
   1 F= -.74217169E+03 E0= -.74217169E+03  d E =-.330624E-36

RbCl, as DFT relaxed it:
Fm-3m; a 6.552, b 6.552, c 6.552, α 90.0, β 90.0, γ 90.0
Rb 4a 0.000 0.000 0.000
Cl 4b 0.500 0.000 0.000
Rb has 6 Cl at 3.28 Å.

The relaxation of RbCl on the coarser k-mesh, printed by the script:
step  energy/eV  volume/Å³  force/(eV/Å)  pressure/GPa  cycles
   1  -26.12705     72.168             0        -0.403       9
   2  -26.12949     70.735             0        -0.062      10
   3  -26.12961     70.319             0          0.05      10

VASP's OSZICAR for RbCl, on the final 6×6×6 k-mesh:
       N       E                     dE             d eps       ncg     rms          rms(c)
DAV:   1    -0.261280716690E+02   -0.26128E+02   -0.32060E-01  1152   0.244E+00    0.581E+00
DAV:   2    -0.261291326029E+02   -0.10609E-02   -0.26390E-02  1440   0.510E-01    0.317E+00
DAV:   3    -0.261299378267E+02   -0.80522E-03   -0.10136E-02  1584   0.292E-01    0.408E+00
DAV:   4    -0.261294388490E+02    0.49898E-03   -0.29868E-03  1504   0.138E-01    0.589E-01
DAV:   5    -0.261296405058E+02   -0.20166E-03   -0.16413E-04  1216   0.740E-02    0.112E+00
DAV:   6    -0.261296121703E+02    0.28335E-04   -0.16955E-04  1552   0.333E-02    0.165E-02
DAV:   7    -0.261296133805E+02   -0.12101E-05   -0.67900E-07  1232   0.348E-03    0.880E-03
DAV:   8    -0.261296144381E+02   -0.10576E-05   -0.89370E-07  1360   0.332E-03    0.315E-02
DAV:   9    -0.261296141732E+02    0.26490E-06   -0.23699E-07  1504   0.164E-03
   1 F= -.26129614E+02 E0= -.26129614E+02  d E =-.253579E-28

CaCl2, as DFT relaxed it:
Pbcn; a 6.221, b 7.617, c 6.878, α 90.0, β 90.0, γ 90.0
Ca 4c 0.000 0.848 0.250
Cl 8d 0.240 0.108 0.422
Ca has 6 Cl at 2.71–2.75 Å.

The relaxation of CaCl2 on the coarser k-mesh, printed by the script:
step   energy/eV  volume/Å³  force/(eV/Å)  pressure/GPa  cycles
   1  -126.07011    333.723         0.023         -0.78       9
   2  -126.08742    327.093        0.0262        -0.156      11
   3  -126.09075    325.899        0.0064         0.107      11

VASP's OSZICAR for CaCl2, on the final 4×4×3 k-mesh:
       N       E                     dE             d eps       ncg     rms          rms(c)
DAV:   1    -0.126215927187E+03   -0.12622E+03   -0.37876E+00  3696   0.119E+01    0.369E+00
DAV:   2    -0.126117566668E+03    0.98361E-01   -0.27351E-01  4048   0.436E+00    0.121E+00
DAV:   3    -0.126094638239E+03    0.22928E-01   -0.82732E-02  3688   0.127E+00    0.109E+00
DAV:   4    -0.126093709039E+03    0.92920E-03   -0.83201E-03  4376   0.559E-01    0.340E-01
DAV:   5    -0.126093454907E+03    0.25413E-03   -0.29471E-03  4080   0.248E-01    0.457E-02
DAV:   6    -0.126093467949E+03   -0.13042E-04   -0.20073E-04  3936   0.117E-01    0.506E-02
DAV:   7    -0.126093472819E+03   -0.48691E-05   -0.91753E-06  2456   0.213E-02    0.175E-02
DAV:   8    -0.126093471398E+03    0.14207E-05   -0.20271E-06  2304   0.185E-02
   1 F= -.12609347E+03 E0= -.12609347E+03  d E =-.282116E-16

CdCl2, as DFT relaxed it:
R-3m; a 3.833, b 3.833, c 17.488, α 90.0, β 90.0, γ 120.0
Cd 3a 0.000 0.000 0.000
Cl 6c 0.333 0.667 0.918
Cd has 6 Cl at 2.64 Å.

The relaxation of CdCl2 on the coarser k-mesh, printed by the script:
step  energy/eV  volume/Å³  force/(eV/Å)  pressure/GPa  cycles
   1   -35.4439     78.489         0.005        -0.674       7
   2  -35.45105     76.925        0.0008        -0.448       8
   3  -35.45783     73.398         0.008         0.164      10
   4  -35.45811     74.161        0.0021         0.021      10

VASP's OSZICAR for CdCl2, on the final 7×7×4 k-mesh:
       N       E                     dE             d eps       ncg     rms          rms(c)
DAV:   1    -0.354615374317E+02   -0.35462E+02   -0.46619E-01  4560   0.421E+00    0.102E+00
DAV:   2    -0.354581539825E+02    0.33834E-02   -0.17615E-02  5848   0.877E-01    0.744E-01
DAV:   3    -0.354583496638E+02   -0.19568E-03   -0.56126E-03  5320   0.434E-01    0.208E-01
DAV:   4    -0.354583641658E+02   -0.14502E-04   -0.49869E-04  5344   0.118E-01    0.892E-02
DAV:   5    -0.354583709038E+02   -0.67380E-05   -0.64851E-05  4784   0.511E-02    0.277E-02
DAV:   6    -0.354583725246E+02   -0.16209E-05   -0.46629E-06  5920   0.131E-02    0.120E-02
DAV:   7    -0.354583731910E+02   -0.66635E-06   -0.53713E-07  4040   0.521E-03
   1 F= -.35458373E+02 E0= -.35458373E+02  d E =-.121354E-25

SrCl2, as DFT relaxed it:
Fm-3m; a 6.952, b 6.952, c 6.952, α 90.0, β 90.0, γ 90.0
Sr 4a 0.000 0.000 0.000
Cl 8c 0.250 0.250 0.750
Sr has 8 Cl at 3.01 Å.

The relaxation of SrCl2 on the coarser k-mesh, printed by the script:
step  energy/eV  volume/Å³  force/(eV/Å)  pressure/GPa  cycles
   1  -39.74588     85.289             0        -0.532       8
   2  -39.74805     83.595             0          0.25      11
   3  -39.74831     83.998             0         0.042      10

VASP's OSZICAR for SrCl2, on the final 6×6×6 k-mesh:
       N       E                     dE             d eps       ncg     rms          rms(c)
DAV:   1    -0.397494506086E+02   -0.39749E+02   -0.57313E-01  1072   0.428E+00    0.785E+00
DAV:   2    -0.397487484430E+02    0.70217E-03   -0.10613E-02  1488   0.588E-01    0.437E+00
DAV:   3    -0.397483938243E+02    0.35462E-03   -0.47179E-03  1120   0.413E-01    0.383E-01
DAV:   4    -0.397483275663E+02    0.66258E-04   -0.53189E-04  1216   0.125E-01    0.362E-01
DAV:   5    -0.397483342219E+02   -0.66556E-05   -0.30353E-05  1360   0.344E-02    0.506E-02
DAV:   6    -0.397483377114E+02   -0.34894E-05   -0.40301E-06  1312   0.124E-02    0.381E-02
DAV:   7    -0.397483393218E+02   -0.16104E-05   -0.98211E-07  1120   0.599E-03    0.141E-03
DAV:   8    -0.397483389299E+02    0.39185E-06   -0.40353E-08   736   0.108E-03
   1 F= -.39748339E+02 E0= -.39748339E+02  d E =-.380541E-18

RbSrCl3, as DFT relaxed it:
Cmcm; a 4.267, b 13.801, c 10.626, α 90.0, β 90.0, γ 90.0
Rb 4c 0.500 0.248 0.750
Sr 4a 0.000 0.000 0.000
Cl 8f 0.000 0.364 0.945
Cl 4c 0.000 0.072 0.750
Rb has 8 Cl at 3.23–3.59 Å; Sr has 6 Cl at 2.84–2.90 Å.

The relaxation of RbSrCl3 on the coarser k-mesh, printed by the script:
step   energy/eV  volume/Å³  force/(eV/Å)  pressure/GPa  cycles
   1  -131.72204    324.501        0.0099        -0.649       8
   2  -131.74255     318.05        0.0153        -0.241      12
   3  -131.74825    312.858         0.003         0.083      13

VASP's OSZICAR for RbSrCl3, on the final 6×4×2 k-mesh:
       N       E                     dE             d eps       ncg     rms          rms(c)
DAV:   1    -0.131756497801E+03   -0.13176E+03   -0.21018E+00  3456   0.778E+00    0.207E+01
DAV:   2    -0.131746130804E+03    0.10367E-01   -0.10083E-01  4736   0.115E+00    0.972E+00
DAV:   3    -0.131747270076E+03   -0.11393E-02   -0.44954E-03  3704   0.283E-01    0.578E+00
DAV:   4    -0.131748742355E+03   -0.14723E-02   -0.52120E-03  3640   0.290E-01    0.135E+00
DAV:   5    -0.131748666739E+03    0.75615E-04   -0.97077E-04  4280   0.124E-01    0.719E-01
DAV:   6    -0.131748666974E+03   -0.23528E-06   -0.53859E-05  4464   0.301E-02    0.249E-01
DAV:   7    -0.131748666980E+03   -0.58335E-08   -0.12021E-05  3144   0.110E-02
   1 F= -.13174867E+03 E0= -.13174867E+03  d E =-.125755E-27

Rb3Ca2Cl7, as DFT relaxed it:
I4/mmm; a 5.309, b 5.309, c 26.842, α 90.0, β 90.0, γ 90.0
Rb 4e 0.500 0.500 0.818
Rb 2b 0.500 0.500 0.000
Ca 4e 0.500 0.500 0.601
Cl 8g 0.000 0.500 0.596
Cl 4e 0.500 0.500 0.700
Cl 2a 0.000 0.000 0.000
Rb has 9 or 12 Cl at 3.18–3.79 Å; Ca has 6 Cl at 2.66–2.70 Å.

The relaxation of Rb3Ca2Cl7 on the coarser k-mesh, printed by the script:
step   energy/eV  volume/Å³  force/(eV/Å)  pressure/GPa  cycles
   1  -141.76058     388.64        0.0202        -0.569      24
   2  -141.77911    380.918        0.0197        -0.116      14
   3  -141.78087    378.252        0.0047         0.058      17

VASP's OSZICAR for Rb3Ca2Cl7, on the final 5×5×2 k-mesh:
       N       E                     dE             d eps       ncg     rms          rms(c)
DAV:   1    -0.141784781704E+03   -0.14178E+03   -0.28171E-05  3748   0.316E-02    0.786E-02
DAV:   2    -0.141784781837E+03   -0.13221E-06   -0.11565E-06  1934   0.867E-03    0.763E-02
DAV:   3    -0.141784781057E+03    0.78006E-06   -0.29436E-06  2304   0.111E-02    0.594E-02
DAV:   4    -0.141784781434E+03   -0.37778E-06   -0.92014E-07  1640   0.134E-02    0.570E-03
DAV:   5    -0.141784781476E+03   -0.41263E-07   -0.38968E-07  1568   0.575E-03
   1 F= -.14178478E+03 E0= -.14178478E+03  d E =-.273756E-31

Rb2CaCl4, as DFT relaxed it:
I4/mmm; a 5.281, b 5.281, c 16.383, α 90.0, β 90.0, γ 90.0
Rb 4e 0.000 0.000 0.641
Ca 2a 0.000 0.000 0.000
Cl 4e 0.000 0.000 0.835
Cl 4c 0.000 0.500 0.000
Rb has 9 Cl at 3.18–3.75 Å; Ca has 6 Cl at 2.64–2.70 Å.

The relaxation of Rb2CaCl4 on the coarser k-mesh, printed by the script:
step  energy/eV  volume/Å³  force/(eV/Å)  pressure/GPa  cycles
   1  -83.91565    234.191        0.0143         -0.47      10
   2  -83.92483    229.538        0.0137        -0.054      12
   3  -83.92618    228.441        0.0059         0.054      12

VASP's OSZICAR for Rb2CaCl4, on the final 5×5×3 k-mesh:
       N       E                     dE             d eps       ncg     rms          rms(c)
DAV:   1    -0.839570992532E+02   -0.83957E+02   -0.17875E+00  2182   0.749E+00    0.229E+00
DAV:   2    -0.839306957906E+02    0.26403E-01   -0.14599E-01  3632   0.255E+00    0.429E+00
DAV:   3    -0.839294911111E+02    0.12047E-02   -0.10851E-02  2834   0.414E-01    0.277E+00
DAV:   4    -0.839261263930E+02    0.33647E-02   -0.19147E-02  3190   0.562E-01    0.142E+00
DAV:   5    -0.839265830123E+02   -0.45662E-03   -0.27412E-03  2760   0.228E-01    0.135E+00
DAV:   6    -0.839263555275E+02    0.22748E-03   -0.10099E-03  3420   0.140E-01    0.276E-01
DAV:   7    -0.839263463410E+02    0.91865E-05   -0.76969E-05  3358   0.430E-02    0.109E-01
DAV:   8    -0.839263465875E+02   -0.24648E-06   -0.88763E-06  2448   0.143E-02
   1 F= -.83926347E+02 E0= -.83926347E+02  d E =-.275087E-16

Rb3CdCl5, as DFT relaxed it:
I4/mcm; a 8.574, b 8.574, c 14.959, α 90.0, β 90.0, γ 90.0
Rb 8h 0.154 0.654 0.500
Rb 4a 0.000 0.000 0.250
Cd 4b 0.500 0.000 0.250
Cl 16l 0.658 0.158 0.352
Cl 4c 0.000 0.000 0.500
Rb has 8 or 10 Cl at 3.18–3.74 Å; Cd has 4 Cl at 2.45 Å.

The relaxation of Rb3CdCl5 on the coarser k-mesh, printed by the script:
step   energy/eV  volume/Å³  force/(eV/Å)  pressure/GPa  cycles
   1  -227.82357    572.139        0.0477        -0.558      12
   2  -227.85347     560.77         0.047        -0.268      18
   3  -227.86387    549.883        0.0051         0.081      13

VASP's OSZICAR for Rb3CdCl5, on the final 3×3×3 k-mesh:
       N       E                     dE             d eps       ncg     rms          rms(c)
DAV:   1    -0.227887297280E+03   -0.22789E+03   -0.37963E+00  1464   0.805E+00    0.158E+01
DAV:   2    -0.227870525739E+03    0.16772E-01   -0.47817E-01  2104   0.341E+00    0.564E+00
DAV:   3    -0.227867306290E+03    0.32194E-02   -0.75773E-02  1928   0.833E-01    0.889E+00
DAV:   4    -0.227867269954E+03    0.36336E-04   -0.18407E-02  2112   0.451E-01    0.273E+00
DAV:   5    -0.227864475571E+03    0.27944E-02   -0.18682E-02  1520   0.481E-01    0.602E+00
DAV:   6    -0.227863995146E+03    0.48043E-03   -0.44715E-03  1780   0.260E-01    0.185E+00
DAV:   7    -0.227864042168E+03   -0.47022E-04   -0.42043E-03  2096   0.155E-01    0.286E+00
DAV:   8    -0.227863904736E+03    0.13743E-03   -0.38441E-04  1852   0.604E-02    0.147E+00
DAV:   9    -0.227863877646E+03    0.27090E-04   -0.33980E-04  1760   0.379E-02    0.877E-02
DAV:  10    -0.227863877340E+03    0.30605E-06   -0.21729E-05  1160   0.179E-02
   1 F= -.22786388E+03 E0= -.22786388E+03  d E =-.332733E-20

Rb4SrCl6, as DFT relaxed it:
R-3c; a 12.625, b 12.625, c 15.787, α 90.0, β 90.0, γ 120.0
Rb 18e 0.667 0.708 0.083
Rb 6a 0.333 0.667 0.917
Sr 6b 0.000 0.000 0.000
Cl 36f 0.304 0.834 0.272
Rb has 6 or 8 Cl at 3.25–3.53 Å; Sr has 6 Cl at 2.85 Å.

The relaxation of Rb4SrCl6 on the coarser k-mesh, printed by the script:
step   energy/eV  volume/Å³  force/(eV/Å)  pressure/GPa  cycles
   1  -288.41268    756.852        0.0299        -0.526       9
   2  -288.45695    741.814        0.0311        -0.221      11
   3  -288.47493    726.412        0.0127         0.053      13

VASP's OSZICAR for Rb4SrCl6, on the final 3×3×3 k-mesh:
       N       E                     dE             d eps       ncg     rms          rms(c)
DAV:   1    -0.288487994966E+03   -0.28849E+03   -0.43451E+00  1600   0.785E+00    0.362E+01
DAV:   2    -0.288469525091E+03    0.18470E-01   -0.36342E-01  2432   0.151E+00    0.143E+01
DAV:   3    -0.288472957342E+03   -0.34323E-02   -0.99006E-03  2128   0.286E-01    0.834E+00
DAV:   4    -0.288475676895E+03   -0.27196E-02   -0.85581E-03  1720   0.350E-01    0.636E-01
DAV:   5    -0.288475843756E+03   -0.16686E-03   -0.13187E-03  1840   0.101E-01    0.588E-01
DAV:   6    -0.288475845566E+03   -0.18099E-05   -0.64769E-05  1912   0.199E-02
   1 F= -.28847585E+03 E0= -.28847585E+03  d E =-.204815E-11

RbCa2Cl5, as DFT relaxed it:
Immm; a 4.179, b 6.969, c 14.535, α 90.0, β 90.0, γ 90.0
Rb 2a 0.000 0.000 0.000
Ca 4j 0.500 0.000 0.684
Cl 2d 0.000 0.500 0.000
Cl 8l 0.000 0.739 0.656
Rb has 10 Cl at 3.48–3.51 Å; Ca has 7 Cl at 2.68–2.85 Å.

The relaxation of RbCa2Cl5 on the coarser k-mesh, printed by the script:
step  energy/eV  volume/Å³  force/(eV/Å)  pressure/GPa  cycles
   1  -89.29398    217.827        0.0042        -0.698      11
   2   -89.3082    213.499        0.0038        -0.137      13
   3   -89.3103    211.668        0.0023         0.077      13

VASP's OSZICAR for RbCa2Cl5, on the final 6×4×3 k-mesh:
       N       E                     dE             d eps       ncg     rms          rms(c)
DAV:   1    -0.893102176581E+02   -0.89310E+02   -0.17782E+00  3668   0.859E+00    0.273E+00
DAV:   2    -0.893115609910E+02   -0.13433E-02   -0.15878E-01  5552   0.271E+00    0.350E+00
DAV:   3    -0.893151927178E+02   -0.36317E-02   -0.95736E-03  4720   0.554E-01    0.440E+00
DAV:   4    -0.893103941370E+02    0.47986E-02   -0.33644E-02  4240   0.848E-01    0.832E-01
DAV:   5    -0.893107808352E+02   -0.38670E-03   -0.31355E-03  4584   0.315E-01    0.288E-01
DAV:   6    -0.893108031486E+02   -0.22313E-04   -0.29797E-04  5264   0.107E-01    0.265E-01
DAV:   7    -0.893108044788E+02   -0.13302E-05   -0.10153E-05  3864   0.193E-02
   1 F= -.89310804E+02 E0= -.89310804E+02  d E =-.101259E-25

SrCdCl4, as DFT relaxed it:
I41/a (origin choice 1); a 6.717, b 6.717, c 14.174, α 90.0, β 90.0, γ 90.0
Sr 4a 0.000 0.500 0.250
Cd 4b 0.000 0.000 0.500
Cl 16f 0.263 0.320 0.660
Sr has 8 Cl at 2.96–3.02 Å; Cd has 4 Cl at 2.49 Å.

The relaxation of SrCdCl4 on the coarser k-mesh, printed by the script:
step   energy/eV  volume/Å³  force/(eV/Å)  pressure/GPa  cycles
   1  -150.19391    325.405        0.0268          -0.6       8
   2  -150.20417    318.939        0.0283         0.095      13
   3  -150.21093    319.755        0.0062         0.067      11

VASP's OSZICAR for SrCdCl4, on the final 4×4×4 k-mesh:
       N       E                     dE             d eps       ncg     rms          rms(c)
DAV:   1    -0.150232202044E+03   -0.15023E+03   -0.28282E+00  2064   0.977E+00    0.137E+01
DAV:   2    -0.150209322119E+03    0.22880E-01   -0.22988E-01  2728   0.361E+00    0.805E+00
DAV:   3    -0.150211840872E+03   -0.25188E-02   -0.44600E-02  2560   0.132E+00    0.728E-01
DAV:   4    -0.150211188624E+03    0.65225E-03   -0.90583E-03  2512   0.648E-01    0.670E-01
DAV:   5    -0.150211288953E+03   -0.10033E-03   -0.10101E-03  3100   0.149E-01    0.885E-02
DAV:   6    -0.150211294496E+03   -0.55425E-05   -0.66566E-05  2816   0.448E-02    0.542E-02
DAV:   7    -0.150211296174E+03   -0.16785E-05   -0.48576E-06  1716   0.139E-02
   1 F= -.15021130E+03 E0= -.15021130E+03  d E =-.239211E-36

RbCd2Cl5, as DFT relaxed it:
Cmcm; a 5.440, b 11.905, c 13.053, α 90.0, β 90.0, γ 90.0
Rb 4c 0.000 0.496 0.250
Cd 8f 0.500 0.352 0.941
Cl 8f 0.500 0.445 0.378
Cl 8f 0.000 0.342 0.966
Cl 4c 0.500 0.283 0.750
Rb has 9 Cl at 3.25–3.79 Å; Cd has 6 Cl at 2.56–2.74 Å.

The relaxation of RbCd2Cl5 on the coarser k-mesh, printed by the script:
step   energy/eV  volume/Å³  force/(eV/Å)  pressure/GPa  cycles
   1  -194.14554    438.285        0.0589        -0.757       9
   2  -194.18471    429.572        0.0544        -0.318      14
   3  -194.20257    420.773        0.0225         0.112      14
   4  -194.20356    421.928        0.0147         0.201      18
   5  -194.20104    425.098        0.0298        -0.058      12
   6   -194.2034    423.265        0.0053        -0.023      14
   7  -194.20361    422.637        0.0043         0.041      13

VASP's OSZICAR for RbCd2Cl5, on the final 5×4×2 k-mesh:
       N       E                     dE             d eps       ncg     rms          rms(c)
DAV:   1    -0.194217022377E+03   -0.19422E+03   -0.38517E+00  4776   0.882E+00    0.493E+00
DAV:   2    -0.194198937619E+03    0.18085E-01   -0.32803E-01  6440   0.318E+00    0.275E+00
DAV:   3    -0.194201499560E+03   -0.25619E-02   -0.54157E-02  7464   0.834E-01    0.267E+00
DAV:   4    -0.194203062600E+03   -0.15630E-02   -0.84567E-03  6496   0.359E-01    0.352E+00
DAV:   5    -0.194203818971E+03   -0.75637E-03   -0.16934E-03  6272   0.176E-01    0.101E+00
DAV:   6    -0.194203860658E+03   -0.41687E-04   -0.36980E-04  6904   0.769E-02    0.191E-01
DAV:   7    -0.194203854845E+03    0.58126E-05   -0.14313E-04  6428   0.444E-02    0.123E-01
DAV:   8    -0.194203857136E+03   -0.22908E-05   -0.25275E-05  5256   0.197E-02
   1 F= -.19420386E+03 E0= -.19420386E+03  d E =-.624449E-12
